# Thermal expansion and heat capacity: MnSn4HN3, polymorph S1685

The nominal charges in MnSn4HN3 are Mn +2, Sn +2, H -1 and N -3.

Thermal expansion and heat capacity of polymorph S1685, from harmonic phonons in the learned potential
| T (K) | Heat capacity at a fixed cell (J/(K mol of atoms)) | Vibrational entropy (J/(K mol of atoms)) |
| --- | --- | --- |
| 50 | 9.77 | 7.49 |
| 100 | 14.20 | 15.87 |
| 150 | 16.54 | 22.10 |
| 200 | 18.20 | 27.10 |
| 250 | 19.41 | 31.30 |
| 300 | 20.28 | 34.92 |
| 350 | 20.92 | 38.10 |
| 400 | 21.40 | 40.92 |
| 450 | 21.77 | 43.46 |
| 500 | 22.06 | 45.77 |
| 600 | 22.49 | 49.84 |
| 700 | 22.80 | 53.33 |
| 800 | 23.04 | 56.39 |
| 900 | 23.24 | 59.11 |
| 1000 | 23.40 | 61.57 |

Limits and warnings
Polymorph S1685's thermal expansion couldn't be calculated. To first order, warming to 300 K would strain it by 1.6% in the mean and 8.3% along one direction, and that theory is used only up to 1.7% and 3%. On the 22×12×4 mesh that gives the expansion, which can miss softer modes between its points, its lowest interpolated branch reaches 0.37i THz, and so soft a branch can make the strains from warming far too large.
For these phonons DFT's structure of S1685 was relaxed afresh in the learned potential, which changed it by 1.1% in volume and up to 0.41 Å in an atom's place. The phonons are those of the result, which can differ from the search's structure too.
With the force constants interpolated between the supercell's own wave vectors, S1685 has imaginary modes down to 0.38i THz, which are left out of any sum that meets them. At q = (−1/2, −1/2, 1/2) in the conventional cell's reciprocal axes, interpolation gives 0.38i THz, and a supercell that holds that wave vector gives 0.37i THz. So the structure may distort when cold, and values that hang on the lowest modes are unsure.
The potential has no spins, so magnetic order, its heat capacity and its coupling to the lattice are left out.
In S1685 88% of the rms force at 100 K isn't harmonic, so its values at that temperature and above are rough.
No separate long-range electric term is added to the phonons, so the splitting of longitudinal from transverse optical modes is missing at Γ and rough near it.
Values above room temperature assume that the phase survives. The electrons' heat capacity is left out.

Wall time and hardware
The relaxation and the phonons at rest, under strain and at each volume, with their tests, in the learned potential, for S1685 (18 atoms in the cell): 56 s on one H100 and 20 CPU cores, both shared with up to five other calculations.
